# A search for the first reaction for S9: VCo5F20

Its self-consistent runs, the preliminary ones and those for corrections included. Energies and band edges depend on the cutoff and k-points, and different programs and functionals share no zero
| Program | Functional | Cutoff (eV) | Cell | Å³/atom | k-points | Energy (eV) | Pressure (GPa) | Largest force (eV/Å) |
| --- | --- | --- | --- | --- | --- | --- | --- | --- |
| VASP | r2scan+rvv10 (spin) | 500 | Co2F6 | 10.287 | 13 | −61.10685 |  | 0.7741 |
| VASP | r2scan+rvv10 (spin) | 600 | Co2F6 | 11.210 | 16 | −61.63579 | 0.142 | 0.0008 |
| VASP | r2scan+rvv10 | 500 | Co2F6 | 11.210 | 24 | −61.06264 |  | 0.6143 |
| VASP | r2scan+rvv10 (spin) | 500 | Co2F6 | 11.210 | 24 | −61.56813 |  | 0.0113 |
| VASP | r2scan+rvv10 (spin) | 500 | Co2F6 | 11.210 | 24 | −61.91946 |  | 0.1611 |
| VASP | r2scan+rvv10 (spin) | 500 | Co4F12 | 11.210 | 36 | −123.59545 |  | 0.3190 |
| VASP | r2scan+rvv10 (spin) | 500 | Co2F6 | 11.210 | 28 | −61.56784 |  | 0.0105 |
| VASP | r2scan+rvv10 (spin) | 500 | Co4F12 | 11.210 | 12 | −123.51004 |  | 0.1701 |
| VASP | r2scan+rvv10 (spin) | 500 | Co4F12 | 11.210 | 36 | −123.82181 |  | 0.6483 |
| VASP | r2scan+rvv10 (spin) | 500 | Co4F12 | 11.210 | 31 | −123.52219 |  | 0.2029 |
| VASP | r2scan+rvv10 (spin) | 600 | Co4F12 | 11.358 | 12 | −124.18836 | −0.048 | 0.0091 |
| VASP | r2scan+rvv10 (spin) | 500 | V8F40 | 13.393 | 5 | −380.37592 |  | 0.5050 |
| VASP | r2scan+rvv10 | 600 | V8F40 | 12.939 | 4 | −380.45086 | −0.016 | 0.0165 |
| VASP | r2scan+rvv10 | 600 | V8F40 | 12.939 | 15 | −380.45245 | −0.009 | 0.0163 |
| VASP | r2scan+rvv10 (spin) | 500 | Co3O6 | 8.921 | 20 | −86.63950 |  | 0.1494 |
| VASP | r2scan+rvv10 (spin) | 600 | Co3O6 | 8.794 | 40 | −86.79715 | 0.125 | 0.0083 |
| VASP | r2scan+rvv10 | 500 | Co3O6 | 8.794 | 50 | −86.22493 |  | 0.3137 |
| VASP | r2scan+rvv10 (spin) | 500 | Co3O6 | 8.794 | 50 | −86.65196 |  | 0.0300 |
| VASP | r2scan+rvv10 (spin) | 500 | Co3O6 | 8.794 | 50 | −86.37439 |  | 0.3935 |
| VASP | r2scan+rvv10 (spin) | 500 | Co3O6 | 8.794 | 50 | −86.57449 |  | 0.3405 |
| VASP | r2scan+rvv10 (spin) | 500 | Co6O12 | 8.794 | 42 | −172.98539 |  | 0.3266 |
| VASP | r2scan+rvv10 (spin) | 500 | Co3O6 | 8.794 | 51 | −86.65254 |  | 0.0264 |
| VASP | r2scan+rvv10 (spin) | 500 | Co6O12 | 8.794 | 30 | −173.36268 |  | 0.0549 |
| VASP | r2scan+rvv10 (spin) | 500 | Co6O12 | 8.794 | 29 | −173.03424 |  | 0.3861 |
| VASP | r2scan+rvv10 (spin) | 500 | Co6O12 | 8.794 | 29 | −173.03343 |  | 0.1435 |
| VASP | r2scan+rvv10 (spin) | 500 | Co3O6 | 10.036 | 46 | −85.65643 |  | 1.4598 |
| VASP | r2scan+rvv10 (spin) | 500 | Co3O6 | 10.036 | 46 | −85.41070 |  | 1.5704 |
| VASP | r2scan+rvv10 (spin) | 500 | Co3O6 | 10.036 | 46 | −85.57860 |  | 1.4948 |
| VASP | r2scan+rvv10 (spin) | 600 | Co6O12 | 8.794 | 83 | −173.65330 | −0.036 | 0.0472 |
| VASP | r2scan+rvv10 (spin) | 500 | O4F2 | 14.758 | 31 | −28.83843 |  | 0.2296 |
| VASP | r2scan+rvv10 | 600 | O4F2 | 12.356 | 26 | −28.93043 | −0.020 | 0.0296 |
| VASP | r2scan+rvv10 | 600 | O4F2 | 12.368 | 31 | −28.93085 | 0.002 | 0.0222 |
| VASP | r2scan+rvv10 | 600 | O4F2 | 12.368 | 158 | −28.93089 | −0.057 | 0.0211 |
